# Powder patterns and thermal motion: Os5Pd3, polymorph S7

DFT here is VASP in r²SCAN+rVV10.

Os5Pd3 is treated as an alloy, with no charges.

Conventional cell of polymorph S7 at 300 K, from DFT's static cell and the learned potential's expansion by zero-point and thermal motion together
| Space group | a (Å) | b | c | α (°) | β | γ |
| --- | --- | --- | --- | --- | --- | --- |
| R-3m | 2.737 | 2.737 | 106.208 | 90.0 | 90.0 | 120.0 |

Its highest X-ray peaks from 2θ = 3.1° to 70°, simulated for a wavelength of 1.5406 Å and lines 0.12° wide, each given by the reflection that adds the most at its top, and how far the learned potential's own cell would shift that
| h k l | d (Å) | 2θ (°) | Peak's height (highest = 100) | Shift in 2θ (°) |
| --- | --- | --- | --- | --- |
| 1 0 1 | 2.370 | 37.94 | 37 | −0.01 |
| 0 0 48 | 2.213 | 40.75 | 55 | 0.05 |
| 1 0 22 | 2.128 | 42.45 | 66 | 0.00 |
| 1 0 25 | 2.070 | 43.70 | 52 | 0.01 |
| 0 1 26 | 2.050 | 44.14 | 100 | 0.01 |
| 1 1 0 | 1.368 | 68.52 | 44 | −0.01 |

Mean square displacements in S7 at 300 K, in the learned potential (Å²)
| Pd | Os |
| --- | --- |
| 0.0044 | 0.0019 |

Limits and warnings
Texture, absorption, anomalous scattering and diffuse scattering are left out.
